# Excerpts of the magnetic runs: Mn3Sn2SO9 (part 3 of 4)

These runs are our DFT code's, and start from VASP's structure. Unless another functional is named they are based on r²SCAN, with a Hubbard U where the polymorph has one.

The nominal charges in Mn3Sn2SO9 are Mn +4, Sn +4, S -2 and O -2.

Peaks in that Monte Carlo, polymorph S5
spins  peak of m's variance (K)  maximum of smoothed C (K)  its height (k_B a spin)
384    10.69                     10.7                       1.41
1152   10.62                     10.7                       1.29
4608   11.01                     10                         1.32
peak of m's variance for 8 sets of couplings drawn from the fit's errors, each cooled through half as many temperatures, 384 spins (K): 13.13, 5.56, 11.88, 12.32, 12.04, 8.67, 10.58, 11.16
their standard deviation (K): 2.46
m at the lowest temperature (1.58 K), from the smallest cell to the largest: 0.755, 0.744, 0.647
the largest cell's strongest wavevector at the 31 temperatures below the peak: 0.5 0.5 0 at 31
its highest m there: 0.708

The lowest order after its own relaxation in r²SCAN+U+D4, polymorph S5
state         atoms  volume (Å³ an atom)  space group  E (eV)         gap (eV)  moments (μB)
lowest order  60     12.539               P1           -119258.87571  2.612     Mn |m| 4.14 to 4.25



Our DFT code, the lowest of the runs with spin–orbit coupling, polymorph S5. Fully relativistic potentials give this energy a zero of its own.
Magnetization: |M| = 0.0010 μB,  M = (+0.0008, +0.0005, +0.0004) μB
E sigma→0 (E₀):  -119155.379553 eV
--- Hubbard shell moments (per corrected site; Tr N in electrons; μ in μ_B) ---
  shell 0 (Mn): Tr N=5.1845  μ_S=(-2.0983, -0.4259, +4.2504)  μ_L=(-0.0003, -0.0002, +0.0005)  μ=(-2.0986, -0.4261, +4.2509)
  shell 1 (Mn): Tr N=5.1849  μ_S=(+2.1007, +0.4264, -4.2553)  μ_L=(+0.0003, +0.0001, -0.0004)  μ=(+2.1010, +0.4265, -4.2558)
  shell 2 (Mn): Tr N=5.1899  μ_S=(-2.0977, -0.4258, +4.2491)  μ_L=(-0.0002, -0.0000, +0.0004)  μ=(-2.0979, -0.4258, +4.2495)
  shell 3 (Mn): Tr N=5.1892  μ_S=(+2.0957, +0.4254, -4.2452)  μ_L=(+0.0002, -0.0000, -0.0006)  μ=(+2.0959, +0.4253, -4.2457)
  shell 4 (Mn): Tr N=5.2012  μ_S=(-2.0922, -0.4247, +4.2380)  μ_L=(-0.0002, -0.0000, +0.0006)  μ=(-2.0924, -0.4247, +4.2386)
  (the other shells' lines are left out)



Our DFT code, high-frequency dielectric tensor by linear response in HSE06, polymorph S5, and the hybrid's share of exact exchange
  3.501   -0.013   -0.082
 -0.013    3.618   -0.016
 -0.082   -0.016    3.741
3 / trace = 3 / 10.859 = 0.276

On the structure relaxed in r2SCAN+EpsX+D4, polymorph S5 (60 atoms, P1, 12.169 Å³ an atom). The gaps are between the points of a coarse k-mesh, and so are upper limits
method and order                E (eV)         gap (eV)  net moment (μB)  moments (μB)
r2SCAN+EpsX+D4, lowest order    -119237.32061  4.868     0.0              Mn |m| 4.14 to 4.25
r2SCAN+EpsX+D4, parallel spins  -119237.15957  4.56      60.0             O |m| 0.01 to 0.10 Mn |m| 4.15 to 4.26
HSE06+D4, lowest order          -119054.52254  3.38      0.0              Mn |m| 4.10 to 4.21

The lowest order's own cell after that relaxation, and its moments over 0.3 μB, polymorph S5
a =   8.4132  -0.0190  -0.0022  (Å; length 8.413)
b =  -0.8995   8.6145  -0.0079  (Å; length 8.661)
c =  -3.2334  -0.4735  10.0781  (Å; length 10.595)
element  fractional position   moment (μB)
Mn       0.5095 0.6359 0.3625  +4.20
Mn       0.8162 0.0397 0.1335  -4.25
Mn       0.1762 0.9871 0.2189  +4.23
Mn       0.4861 0.3808 0.1064  -4.22
Mn       0.8188 0.4396 0.3926  +4.15
Mn       0.1839 0.5726 0.4868  -4.25
Mn       0.5103 0.6181 0.8706  +4.20
Mn       0.8397 0.0406 0.6395  +4.22
Mn       0.1812 0.7869 0.7269  -4.14
Mn       0.5062 0.3293 0.5739  -4.16
Mn       0.8212 0.4396 0.8973  +4.19
Mn       0.1881 0.5818 0.0041  -4.17

Starting structure, polymorph S6, as r²SCAN+rVV10 relaxed it
atoms  volume (Å³ an atom)
60     13.508

Our DFT code, linear response in r²SCAN+U, polymorph S6, in a first state, with U in = Mn 4.0 eV, cell repeated 1×1×1
Crystal: 60 atoms, lattice volume = 810.457 Å³
Mn (atom 40 and its equivalents): n₀ = 5.1812, χ₀ = -0.0411 eV⁻¹, χ = -0.0363 eV⁻¹, U = 3.203 eV
Mn (atom 41 and its equivalents): n₀ = 5.1925, χ₀ = -0.0461 eV⁻¹, χ = -0.0399 eV⁻¹, U = 3.331 eV
Mn (atom 42 and its equivalents): n₀ = 5.1605, χ₀ = -0.0375 eV⁻¹, χ = -0.0338 eV⁻¹, U = 2.877 eV
Mn (atom 43 and its equivalents): n₀ = 5.1803, χ₀ = -0.0408 eV⁻¹, χ = -0.0361 eV⁻¹, U = 3.178 eV
Mn (atom 44 and its equivalents): n₀ = 5.2128, χ₀ = -0.0512 eV⁻¹, χ = -0.0438 eV⁻¹, U = 3.305 eV
Mn (atom 45 and its equivalents): n₀ = 5.1677, χ₀ = -0.0364 eV⁻¹, χ = -0.0331 eV⁻¹, U = 2.768 eV
Mn (atom 46 and its equivalents): n₀ = 5.1822, χ₀ = -0.0409 eV⁻¹, χ = -0.0361 eV⁻¹, U = 3.209 eV
Mn (atom 47 and its equivalents): n₀ = 5.1940, χ₀ = -0.0464 eV⁻¹, χ = -0.0402 eV⁻¹, U = 3.326 eV
(the other sites' lines are left out, though they count in each element's mean)

Our DFT code, linear response in r²SCAN+U, polymorph S6, in the lowest state of the search below, with U in = Mn 3.11 eV, cell repeated 1×1×1
Crystal: 60 atoms, lattice volume = 810.457 Å³
Mn (atom 40 and its equivalents): n₀ = 5.1938, χ₀ = -0.0459 eV⁻¹, χ = -0.0398 eV⁻¹, U = 3.349 eV
Mn (atom 41 and its equivalents): n₀ = 5.2061, χ₀ = -0.0514 eV⁻¹, χ = -0.0437 eV⁻¹, U = 3.446 eV
Mn (atom 42 and its equivalents): n₀ = 5.1719, χ₀ = -0.0418 eV⁻¹, χ = -0.0371 eV⁻¹, U = 3.028 eV
Mn (atom 43 and its equivalents): n₀ = 5.1928, χ₀ = -0.0455 eV⁻¹, χ = -0.0395 eV⁻¹, U = 3.324 eV
Mn (atom 44 and its equivalents): n₀ = 5.2285, χ₀ = -0.0573 eV⁻¹, χ = -0.0479 eV⁻¹, U = 3.415 eV
Mn (atom 45 and its equivalents): n₀ = 5.1793, χ₀ = -0.0404 eV⁻¹, χ = -0.0362 eV⁻¹, U = 2.911 eV
Mn (atom 46 and its equivalents): n₀ = 5.1947, χ₀ = -0.0455 eV⁻¹, χ = -0.0395 eV⁻¹, U = 3.355 eV
Mn (atom 47 and its equivalents): n₀ = 5.2077, χ₀ = -0.0518 eV⁻¹, χ = -0.0440 eV⁻¹, U = 3.439 eV
(the other sites' lines are left out, though they count in each element's mean)

U by element, polymorph S6. The U used comes from the state before the last search, as the mean over that element's sites, and the last column is how far it moves when recalculated in that search's lowest state
element  U used (eV)  from             change (eV)
Mn       3.11         linear response  0.14

Occupation-matrix control in r²SCAN+U, polymorph S6, Mn with 3 electrons: 12 of 12 starts converged, and the lowest 10 end within 1 meV an ion of each other
above lowest (eV an ion)  gap (eV)  moments (μB)
0.0000                    2.16      Mn |m| 4.09 to 4.32

Our DFT code, U-ramping in r²SCAN+U, polymorph S6 (some columns)
ramp step   1: up U = 0.0000 eV  F+E_penalty+E_count = -119257.94405822 eV  (n_scf = 27, accepted)
ramp step   2: up U = 0.2500 eV  F+E_penalty+E_count = -119257.48817952 eV  (n_scf = 12, accepted)
ramp step   3: up U = 0.5000 eV  F+E_penalty+E_count = -119257.04166193 eV  (n_scf = 12, accepted)
ramp step   4: up U = 1.0000 eV  F+E_penalty+E_count = -119256.17567403 eV  (n_scf = 13, accepted)
ramp step   5: up U = 1.5000 eV  F+E_penalty+E_count = -119255.34413160 eV  (n_scf = 13, accepted)
ramp step   6: up U = 2.2500 eV  F+E_penalty+E_count = -119254.15748495 eV  (n_scf = 13, accepted)
ramp step   7: up U = 3.0000 eV  F+E_penalty+E_count = -119253.03874009 eV  (n_scf = 13, accepted)
ramp step   8: up U = 3.1100 eV  F+E_penalty+E_count = -119252.88005912 eV  (n_scf = 10, accepted)

The routes to the ground state at that U, polymorph S6. Each is named for its start, which the run is free to leave. The fillings tried have the nominal charge's count of electrons, or one within an electron of it. Where none of them beat the state that the search began with, an element's lowest filling is that state's
route                          E (eV)         gap (eV)  moments (μB)
lowest of all                  -119252.99347  2.379     Mn |m| 4.08 to 4.31
each element's lowest filling  -119252.88006  2.155     Mn |m| 4.09 to 4.32
Our code's search              -119252.99347  2.379     Mn |m| 4.08 to 4.31
U-ramping                      -119252.88006  2.155     Mn |m| 4.09 to 4.32

The state that goes on, after relaxation of the cell and atoms in r²SCAN+U+D4, polymorph S6
state      atoms  volume (Å³ an atom)  space group  E (eV)         gap (eV)  moments (μB)
filling 1  60     13.706               P1           -119258.57939  2.203     Mn |m| 4.12 to 4.34

The primitive cell to which the supercells and wavevectors below refer, and its spins, polymorph S6
a =   5.3268   0.0001   0.0003  (Å; length 5.327)
b =  -2.5703  11.7101   0.0011  (Å; length 11.989)
c =  -2.6285  -1.6358  13.1835  (Å; length 13.542)
element  fractional position   moment (μB)
Mn       0.1903 0.9024 0.8314  +4.20
Mn       0.9675 0.6598 0.6490  +4.12
Mn       0.3969 0.6547 0.4653  +4.31
Mn       0.6915 0.1504 0.5893  +4.19
Mn       0.4877 0.9389 0.4116  +4.14
Mn       0.8934 0.9141 0.2223  +4.29
Mn       0.1911 0.4037 0.3365  +4.17
Mn       0.9711 0.1682 0.1484  +4.13
Mn       0.3938 0.1607 0.9764  +4.30
Mn       0.6880 0.6509 0.0942  +4.19
Mn       0.4726 0.4179 0.9012  +4.12
Mn       0.8936 0.4104 0.7336  +4.34

Collinear spin orders in r²SCAN+U, polymorph S6: the lowest 14 of 30, each against parallel spins in its own supercell (rows of the matrix on the primitive cell)
supercell    spins         above parallel (meV a primitive cell)  gap (eV)
100/010/001  uuduuduuduud  -97.866                                2.28
100/010/001  uduuduududdu  -89.595                                2.32
100/010/001  ududduuduudu  -89.056                                2.66
100/010/001  uduuduuduudu  -87.040                                2.60
100/010/001  uduudududdud  -86.910                                2.36
100/010/001  ududdudududu  -86.415                                2.70
100/010/001  uduududududu  -85.320                                2.66
100/010/001  uududduuduud  -83.868                                2.60
100/010/001  udududdududu  -83.608                                2.36
100/010/001  uduuuddudddu  -83.592                                2.67
100/010/001  uuddduuduuud  -82.812                                2.64
100/010/001  udduududuudu  -81.022                                2.32
100/010/001  uudduuuudddu  -78.187                                2.61
100/010/001  uuuudduuduud  -74.498                                2.49

The order that is called the lowest from here on, polymorph S6
uuduuduuduud in 100/010/001


Our DFT code, HSE06, polymorph S6, the lowest order, run in supercell 100/010/001
Crystal: 60 atoms, lattice volume = 822.370 Å³
Magnetization: 20.0000 μB (276.0000 up, 256.0000 down)
Absolute magnetization: 58.9154 μB (∫|ρ↑−ρ↓|, with the PAW one-centre terms)
E sigma→0 (E₀):  -119041.725625 eV

Our DFT code, HSE06, polymorph S6, a rival (uduuduududdu in 100/010/001), run in supercell 100/010/001
Crystal: 60 atoms, lattice volume = 822.370 Å³
Magnetization: 10.0000 μB (271.0000 up, 261.0000 down)
Absolute magnetization: 58.8986 μB (∫|ρ↑−ρ↓|, with the PAW one-centre terms)
E sigma→0 (E₀):  -119041.710961 eV

That rival above the lowest order, polymorph S6. It is the closest among the orders that fit one supercell with the lowest, kept their moments before the hybrid and differ from it in the fitted pairs' alignments. The hybrid's difference is rounded to a hundredth of a meV
functional  meV a primitive cell
r²SCAN+U    8.271
HSE06       14.660

Classical Monte Carlo on the fitted couplings, without anisotropy, polymorph S6. Those that aren't determined keep the damped fit's own values. The order parameter m is the root of the spins' share in their strongest wavevector, and the other columns are the largest cell's. χ is from the net moment's mean square with nothing subtracted, so in a cell with a net moment it grows with the cell
T (K)  m, 288 spins  m, 1536 spins  m, 3456 spins  C (k_B a spin)  χ (μB/T a spin)  net moment / saturation  wavevector
5      0.876         0.863          0.859          1.05            0.0558           0.004                    0 0.5 0.5
6.57   0.836         0.818          0.813          1.01            0.0657           0.005                    0 0.5 0.5
8.72   0.781         0.756          0.750          1.19            0.0652           0.006                    0 0.5 0.5
10.8   0.720         0.689          0.681          0.94            0.0639           0.007                    0 0.5 0.5
14.3   0.601         0.546          0.533          1.75            0.0617           0.007                    0 0.5 0.5
19     0.373         0.204          0.147          0.95            0.0678           0.009                    0 0.333 0.5
23.5   0.336         0.172          0.120          0.80            0.0698           0.010                    0 0.333 0.5
31.2   0.328         0.160          0.110          0.45            0.0497           0.010                    0 0 0.25
41.4   0.326         0.154          0.106          0.25            0.0459           0.011                    0 0.167 0.25

Peaks in that Monte Carlo, polymorph S6
spins  peak of m's variance (K)  maximum of smoothed C (K)  its height (k_B a spin)
288    16.65                     16.5                       1.61
1536   17.04                     14.3                       1.45
3456   16.61                     16.5                       1.57
peak of m's variance for 8 sets of couplings drawn from the fit's errors, each cooled through half as many temperatures, 288 spins (K): 7.3, 17.03, 6.57, 14.53, 22.48, 19.99, 10.96, 20.2
their standard deviation (K): 6.08
m at the lowest temperature (1.04 K), from the smallest cell to the largest: 0.973, 0.970, 0.970
the largest cell's strongest wavevector at the 43 temperatures below the peak: 0 0.5 0.5 at 43
its highest m there: 0.970

The lowest order after its own relaxation in r²SCAN+U+D4, polymorph S6
state         atoms  volume (Å³ an atom)  space group  E (eV)        gap (eV)  moments (μB)
lowest order  60     13.683               P1           -119258.6792  2.374     Mn |m| 4.11 to 4.33



Our DFT code, the lowest of the runs with spin–orbit coupling, polymorph S6. Fully relativistic potentials give this energy a zero of its own.
Magnetization: |M| = 19.9934 μB,  M = (+13.8317, +11.4996, +8.7280) μB
E sigma→0 (E₀):  -119155.642069 eV
--- Hubbard shell moments (per corrected site; Tr N in electrons; μ in μ_B) ---
  shell 0 (Mn): Tr N=5.1864  μ_S=(+3.2933, +2.7382, +2.0779)  μ_L=(+0.0004, +0.0002, +0.0001)  μ=(+3.2936, +2.7384, +2.0780)
  shell 1 (Mn): Tr N=5.2004  μ_S=(+3.2717, +2.7203, +2.0643)  μ_L=(+0.0004, +0.0004, +0.0004)  μ=(+3.2721, +2.7207, +2.0647)
  shell 2 (Mn): Tr N=5.1707  μ_S=(-3.3030, -2.7462, -2.0841)  μ_L=(-0.0003, -0.0003, -0.0003)  μ=(-3.3033, -2.7466, -2.0843)
  shell 3 (Mn): Tr N=5.1862  μ_S=(+3.2925, +2.7375, +2.0774)  μ_L=(+0.0003, +0.0002, +0.0001)  μ=(+3.2928, +2.7378, +2.0775)
  shell 4 (Mn): Tr N=5.2238  μ_S=(+3.2617, +2.7120, +2.0580)  μ_L=(+0.0006, +0.0006, +0.0004)  μ=(+3.2623, +2.7125, +2.0584)
  (the other shells' lines are left out)



Our DFT code, high-frequency dielectric tensor by linear response in HSE06, polymorph S6, and the hybrid's share of exact exchange
  3.470    0.009    0.003
  0.009    3.174   -0.128
  0.003   -0.128    3.273
3 / trace = 3 / 9.917 = 0.303
Our DFT code warned that the k-mesh looks too coarse for this response.

On the structure relaxed in r2SCAN+EpsX+D4, polymorph S6 (60 atoms, P1, 13.271 Å³ an atom). The gaps are between the points of a coarse k-mesh, and so are upper limits
method and order                E (eV)         gap (eV)  net moment (μB)  moments (μB)
r2SCAN+EpsX+D4, lowest order    -119234.77214  4.713     20.0             Mn |m| 4.12 to 4.34
r2SCAN+EpsX+D4, parallel spins  -119234.64388  4.562     60.0             Mn |m| 4.13 to 4.35
HSE06+D4, lowest order          -119054.33383  3.078     20.0             Mn |m| 4.06 to 4.29

The lowest order's own cell after that relaxation, and its moments over 0.3 μB, polymorph S6
a =   5.2751  -0.0043  -0.0037  (Å; length 5.275)
b =  -2.5549  11.5414   0.0037  (Å; length 11.821)
c =  -2.6115  -1.6091  13.0826  (Å; length 13.437)
element  fractional position   moment (μB)
Mn       0.1906 0.9041 0.8306  +4.22
Mn       0.9666 0.6588 0.6486  +4.13
Mn       0.3977 0.6542 0.4663  -4.31
Mn       0.6914 0.1519 0.5884  +4.21
Mn       0.4880 0.9392 0.4118  +4.15
Mn       0.8946 0.9143 0.2228  -4.30
Mn       0.1920 0.4063 0.3356  +4.19
Mn       0.9706 0.1673 0.1479  +4.13
Mn       0.3958 0.1610 0.9772  -4.31
Mn       0.6889 0.6525 0.0936  +4.20
Mn       0.4722 0.4171 0.9003  +4.12
Mn       0.8954 0.4104 0.7347  -4.34

Starting structure, polymorph S7, as r²SCAN+rVV10 relaxed it
atoms  volume (Å³ an atom)
45     13.430

Our DFT code, linear response in r²SCAN+U, polymorph S7, in a first state, with U in = Mn 4.0 eV, cell repeated 2×1×1
Crystal: 90 atoms, lattice volume = 1208.736 Å³
Mn (atom 30 and its equivalents): n₀ = 5.2210, χ₀ = -0.0538 eV⁻¹, χ = -0.0456 eV⁻¹, U = 3.371 eV
Mn (atom 31 and its equivalents): n₀ = 5.1764, χ₀ = -0.0418 eV⁻¹, χ = -0.0367 eV⁻¹, U = 3.302 eV
Mn (atom 32 and its equivalents): n₀ = 5.1673, χ₀ = -0.0359 eV⁻¹, χ = -0.0327 eV⁻¹, U = 2.763 eV
Mn (atom 33 and its equivalents): n₀ = 5.1939, χ₀ = -0.0463 eV⁻¹, χ = -0.0402 eV⁻¹, U = 3.313 eV
Mn (atom 34 and its equivalents): n₀ = 5.1791, χ₀ = -0.0407 eV⁻¹, χ = -0.0360 eV⁻¹, U = 3.216 eV
Mn (atom 35 and its equivalents): n₀ = 5.1598, χ₀ = -0.0371 eV⁻¹, χ = -0.0336 eV⁻¹, U = 2.813 eV
Mn (atom 36 and its equivalents): n₀ = 5.1930, χ₀ = -0.0460 eV⁻¹, χ = -0.0399 eV⁻¹, U = 3.295 eV
Mn (atom 37 and its equivalents): n₀ = 5.1822, χ₀ = -0.0413 eV⁻¹, χ = -0.0364 eV⁻¹, U = 3.231 eV
(the other sites' lines are left out, though they count in each element's mean)

Our DFT code, linear response in r²SCAN+U, polymorph S7, in the lowest state of the search below, with U in = Mn 3.13 eV, cell repeated 2×1×1
Crystal: 90 atoms, lattice volume = 1208.736 Å³
Mn (atom 30 and its equivalents): n₀ = 5.2368, χ₀ = -0.0600 eV⁻¹, χ = -0.0497 eV⁻¹, U = 3.476 eV
Mn (atom 31 and its equivalents): n₀ = 5.1882, χ₀ = -0.0465 eV⁻¹, χ = -0.0401 eV⁻¹, U = 3.450 eV
Mn (atom 32 and its equivalents): n₀ = 5.1785, χ₀ = -0.0398 eV⁻¹, χ = -0.0357 eV⁻¹, U = 2.905 eV
Mn (atom 33 and its equivalents): n₀ = 5.2073, χ₀ = -0.0516 eV⁻¹, χ = -0.0438 eV⁻¹, U = 3.424 eV
Mn (atom 34 and its equivalents): n₀ = 5.1912, χ₀ = -0.0452 eV⁻¹, χ = -0.0393 eV⁻¹, U = 3.361 eV
Mn (atom 35 and its equivalents): n₀ = 5.1709, χ₀ = -0.0412 eV⁻¹, χ = -0.0367 eV⁻¹, U = 2.960 eV
Mn (atom 36 and its equivalents): n₀ = 5.2064, χ₀ = -0.0512 eV⁻¹, χ = -0.0436 eV⁻¹, U = 3.407 eV
Mn (atom 37 and its equivalents): n₀ = 5.1945, χ₀ = -0.0459 eV⁻¹, χ = -0.0397 eV⁻¹, U = 3.374 eV
(the other sites' lines are left out, though they count in each element's mean)

U by element, polymorph S7. The U used comes from the state before the last search, as the mean over that element's sites, and the last column is how far it moves when recalculated in that search's lowest state
element  U used (eV)  from             change (eV)
Mn       3.13         linear response  0.13

Occupation-matrix control in r²SCAN+U, polymorph S7, Mn with 3 electrons: 12 of 12 starts converged, and the lowest 10 end within 1 meV an ion of each other
above lowest (eV an ion)  gap (eV)  moments (μB)
0.0000                    1.66      Mn |m| 4.09 to 4.28

Our DFT code, U-ramping in r²SCAN+U, polymorph S7 (some columns)
ramp step   1: up U = 0.0000 eV  F+E_penalty+E_count = -89443.46269159 eV  (n_scf = 26, accepted)
ramp step   2: up U = 0.2500 eV  F+E_penalty+E_count = -89443.11848667 eV  (n_scf = 12, accepted)
ramp step   3: up U = 0.5000 eV  F+E_penalty+E_count = -89442.78133216 eV  (n_scf = 12, accepted)
ramp step   4: up U = 1.0000 eV  F+E_penalty+E_count = -89442.12739772 eV  (n_scf = 13, accepted)
ramp step   5: up U = 1.5000 eV  F+E_penalty+E_count = -89441.49941690 eV  (n_scf = 13, accepted)
ramp step   6: up U = 2.2500 eV  F+E_penalty+E_count = -89440.60317188 eV  (n_scf = 13, accepted)
ramp step   7: up U = 3.0000 eV  F+E_penalty+E_count = -89439.75812635 eV  (n_scf = 13, accepted)
ramp step   8: up U = 3.1300 eV  F+E_penalty+E_count = -89439.61657551 eV  (n_scf = 10, accepted)

The routes to the ground state at that U, polymorph S7. Each is named for its start, which the run is free to leave. The fillings tried have the nominal charge's count of electrons, or one within an electron of it. Where none of them beat the state that the search began with, an element's lowest filling is that state's
route                          E (eV)        gap (eV)  moments (μB)
lowest of all                  -89439.69208  2.103     Mn |m| 4.08 to 4.27
each element's lowest filling  -89439.61657  1.655     Mn |m| 4.09 to 4.28
Our code's search              -89439.69208  2.103     Mn |m| 4.08 to 4.27
U-ramping                      -89439.61658  1.655     Mn |m| 4.09 to 4.28

The state that goes on, after relaxation of the cell and atoms in r²SCAN+U+D4, polymorph S7
state      atoms  volume (Å³ an atom)  space group  E (eV)        gap (eV)  moments (μB)
filling 1  45     13.626               P1           -89443.92791  1.761     Mn |m| 4.13 to 4.31

The primitive cell to which the supercells and wavevectors below refer, and its spins, polymorph S7
a =   5.3272   0.0001  -0.0039  (Å; length 5.327)
b =  -2.6497   4.7051  -0.0051  (Å; length 5.400)
c =  -0.5202  -2.0869  24.4668  (Å; length 24.561)
element  fractional position   moment (μB)
Mn       0.8892 0.7683 0.9958  +4.13
Mn       0.3731 0.6699 0.7998  +4.19
Mn       0.1890 0.3958 0.9214  +4.25
Mn       0.3383 0.6023 0.6600  +4.13
Mn       0.6433 0.2476 0.4648  +4.21
Mn       0.6190 0.1939 0.5994  +4.31
Mn       0.6108 0.1809 0.3236  +4.14
Mn       0.9140 0.8270 0.1282  +4.21
Mn       0.8878 0.7694 0.2620  +4.31

Collinear spin orders in r²SCAN+U, polymorph S7: the lowest 14 of 29, each against parallel spins in its own supercell (rows of the matrix on the primitive cell)
supercell    spins               above parallel (meV a primitive cell)  gap (eV)
100/010/001  udddduddu           -65.636                                2.15
100/010/001  udduudddu           -63.648                                2.18
100/010/001  uuddduddu           -62.775                                1.90
100/010/001  uuduuduud           -62.613                                1.84
100/010/001  uddduuddu           -62.315                                2.15
100/010/001  uuduudddu           -62.124                                1.88
100/010/001  uuddduuud           -60.511                                1.86
100/010/001  udduddudd           -59.303                                2.15
100/010/001  uddduuduu           -59.100                                2.11
100/010/001  uudduuudd           -58.424                                1.89
100/010/001  ududduddu           -57.062                                2.21
100/020/001  uududduduuuduudddd  -54.851                                1.88
100/010/001  uuuuddddu           -53.213                                1.88
100/020/001  duuuudddduddudduuu  -52.855                                2.22

The order that is called the lowest from here on, polymorph S7
udddduddu in 100/010/001

Heisenberg fit, E = −Σ J s·s′ over pairs of unit spins within 7.0 Å, polymorph S7: 29 orders, rms energy 48.015 meV, rms miss of an order that is left out 6.613 meV
pair   distance (Å)  pairs a cell  J (meV)         error (meV)
Mn–Mn  3.24–3.42     7             -1.008          0.356
Mn–Mn  3.46–3.63     8             -2.924          0.193
Mn–Mn  4.94–4.94     1             1.057           0.722
Mn–Mn  5.26–5.41     29            -0.018          0.070
Mn–Mn  5.61–5.74     7             -0.317          0.206
Mn–Mn  5.86–6.03     14            -0.134          0.135
Mn–Mn  6.15–6.35     17            -0.398          0.127
Mn–Mn  6.37–6.56     13            0.463           0.103
Mn–Mn  6.57–6.77     9             not determined
Mn–Mn  6.77–6.77     2             not determined

Our DFT code, HSE06, polymorph S7, the lowest order, run in supercell 100/010/001
Crystal: 45 atoms, lattice volume = 613.185 Å³
Magnetization: -15.0000 μB (192.0000 up, 207.0000 down)
Absolute magnetization: 44.1484 μB (∫|ρ↑−ρ↓|, with the PAW one-centre terms)
E sigma→0 (E₀):  -89281.261892 eV

Our DFT code, HSE06, polymorph S7, a rival (udduudddu in 100/010/001), run in supercell 100/010/001
Crystal: 45 atoms, lattice volume = 613.185 Å³
Magnetization: -5.0000 μB (197.0000 up, 202.0000 down)
Absolute magnetization: 44.0436 μB (∫|ρ↑−ρ↓|, with the PAW one-centre terms)
E sigma→0 (E₀):  -89281.264464 eV

That rival above the lowest order, polymorph S7. It is the closest among the orders that fit one supercell with the lowest, kept their moments before the hybrid and differ from it in the fitted pairs' alignments. The hybrid's difference is rounded to a hundredth of a meV
functional  meV a primitive cell
r²SCAN+U    1.988
HSE06       -2.570

Classical Monte Carlo on the fitted couplings, without anisotropy, polymorph S7. Those that aren't determined keep the damped fit's own values. The order parameter m is the root of the spins' share in their strongest wavevector, and the other columns are the largest cell's. χ is from the net moment's mean square with nothing subtracted, so in a cell with a net moment it grows with the cell
T (K)  m, 648 spins  m, 1800 spins  m, 3528 spins  C (k_B a spin)  χ (μB/T a spin)  net moment / saturation  wavevector
5      0.723         0.729          0.743          1.07            0.843            0.016                    0 0 0.5
6.27   0.670         0.715          0.717          0.93            0.65             0.016                    0 0 0.5
8.33   0.603         0.672          0.661          0.88            0.62             0.017                    0 0 0.5
10.3   0.574         0.598          0.604          1.13            0.47             0.017                    0 0 0.5
13.7   0.497         0.461          0.469          1.22            0.331            0.016                    0 0 0.5
18.1   0.334         0.234          0.178          1.26            0.146            0.013                    0 0 0.5
22.4   0.235         0.163          0.126          0.48            0.0754           0.010                    0 0.071 0
29.8   0.216         0.140          0.105          0.36            0.066            0.011                    0 0.071 0
39.5   0.208         0.131          0.097          0.24            0.0522           0.011                    0 0.071 0.5

Peaks in that Monte Carlo, polymorph S7
spins  peak of m's variance (K)  maximum of smoothed C (K)  its height (k_B a spin)
648    4.3                       2.68                       1.22
1800   13.07                     14.7                       1.36
3528   15.83                     16.9                       1.35
peak of m's variance for 8 sets of couplings drawn from the fit's errors, each cooled through half as many temperatures, 648 spins (K): 12.9, 10.3, 6.19, 13.8, 12.01, 12.3, 16.24, 10.4
their standard deviation (K): 2.95
m at the lowest temperature (1.15 K), from the smallest cell to the largest: 0.808, 0.809, 0.810
the largest cell's strongest wavevector at the 41 temperatures below the peak: 0 0 0.5 at 41
its highest m there: 0.810

The lowest order after its own relaxation in r²SCAN+U+D4, polymorph S7
state         atoms  volume (Å³ an atom)  space group  E (eV)        gap (eV)  moments (μB)
lowest order  45     13.61                P1           -89443.99561  2.156     Mn |m| 4.12 to 4.31



Our DFT code, the lowest of the runs with spin–orbit coupling, polymorph S7. Fully relativistic potentials give this energy a zero of its own.
Magnetization: |M| = 14.9950 μB,  M = (-8.8067, -1.8213, +11.9990) μB
E sigma→0 (E₀):  -89366.696016 eV
--- Hubbard shell moments (per corrected site; Tr N in electrons; μ in μ_B) ---
  shell 0 (Mn): Tr N=5.2310  μ_S=(+2.7616, +0.5713, -3.7627)  μ_L=(+0.0005, +0.0001, -0.0007)  μ=(+2.7621, +0.5714, -3.7634)
  shell 1 (Mn): Tr N=5.1804  μ_S=(-2.7949, -0.5782, +3.8080)  μ_L=(-0.0003, -0.0000, +0.0002)  μ=(-2.7951, -0.5782, +3.8082)
  shell 2 (Mn): Tr N=5.1755  μ_S=(-2.8075, -0.5808, +3.8253)  μ_L=(-0.0003, -0.0001, +0.0005)  μ=(-2.8079, -0.5809, +3.8258)
  shell 3 (Mn): Tr N=5.2020  μ_S=(-2.7771, -0.5746, +3.7838)  μ_L=(-0.0003, -0.0000, +0.0007)  μ=(-2.7774, -0.5746, +3.7844)
  shell 4 (Mn): Tr N=5.1834  μ_S=(-2.7969, -0.5786, +3.8108)  μ_L=(-0.0003, -0.0001, +0.0003)  μ=(-2.7972, -0.5787, +3.8111)
  (the other shells' lines are left out)

